# Local structure and the atoms' vibrations: Na5SbO, polymorph S4

The nominal charges in Na5SbO are Na +1, Sb -3 and O -2.

Local structure and the atoms' vibrations of polymorph S4: near contacts, from the learned potential's harmonic phonons
| Pair | Contacts in the primitive cell | Mean length (Å) | Static variance (Å²) | Thermal σ² at 20 K (Å²) | At 300 K | Range of lengths (Å) | Range of σ² at 300 K |
| --- | --- | --- | --- | --- | --- | --- | --- |
| Na–O | 28 | 2.336 | 0.0024 | 0.0067 | 0.0139 | 2.282 to 2.454 | 0.0107 to 0.0240 |
| Na–Na | 40 | 2.946 | 0.0048 | 0.0076 | 0.0196 | 2.724 to 3.068 | 0.0146 to 0.0249 |
| Na–Sb from 3.19 Å | 50 | 3.335 | 0.0172 | 0.0071 | 0.0298 | 3.189 to 3.619 | 0.0187 to 0.0587 |
| Na–Sb from 4.01 Å | 2 | 4.012 | 0.0000 | 0.0115 | 0.0717 | 4.007 to 4.017 | 0.0696 to 0.0738 |

The atoms' vibrations in S4, where β is the reduced partition function ratio for a nominal isotope one unit heavier than the element's mean mass
| Element | Kinetic energy at 300 K (meV) | Mean force constant (N/m) | 1000 ln β per mass unit at 300 K | At 600 K |
| --- | --- | --- | --- | --- |
| O | 45.78 | 93 | 15.93 | 4.11 |
| Na | 41.14 | 44 | 3.81 | 0.97 |
| Sb | 39.34 | 54 | 0.18 | 0.04 |

Limits and warnings
The motion is harmonic, so the peaks are symmetric. These values have no error bar of their own. In a shaken cell the potential's harmonic forces are 0.96 times r²SCAN+rVV10's, and σ² goes as the inverse square root of that ratio when cold and as its inverse when hot.
In S4 45% of the rms force at 600 K isn't harmonic, so its values at that temperature and above are rough.
No separate long-range electric term is added to the phonons, so the splitting of longitudinal from transverse optical modes is missing at Γ and rough near it.
The list of Na–Na contacts stops at a gap after 3.068 Å. The next, at 3.269 Å, is still a close one, so the count doesn't give the coordination number.

Wall time and hardware
The phonons, the pair distributions and the neutron spectra together, in the learned potential, for S4 (28 atoms in the cell): 12 s on one H100 and 20 CPU cores, both shared with up to five other calculations.
